# Phonons of NpBr6 in DFT: K3Np5Br28

Calculated with VASP (r²SCAN+rVV10) and phonopy.

## The displacements

| Run | Atom | Displacement (Å) | Energy above the undisplaced cell (meV) | Restoring force over displacement (eV/Å²) | Electronic steps |
| --- | --- | --- | --- | --- | --- |
| 1 | Br 1 | −0.0100 −0.0173 0.0000 | 0.53 | 2.809 | 23 |
| 2 | Br 1 | −0.0100 0.0173 −0.0000 | 0.42 | 2.792 | 23 |
| 3 | Br 1 | −0.0094 −0.0000 −0.0177 | 0.57 | 1.590 | 23 |
| 4 | Br 3 | −0.0100 −0.0173 0.0000 | 0.53 | 2.817 | 23 |
| 5 | Br 3 | −0.0100 0.0173 −0.0000 | 0.63 | 2.795 | 23 |
| 6 | Br 3 | −0.0094 −0.0000 −0.0177 | 0.14 | 1.615 | 23 |
| 7 | Br 5 | −0.0100 −0.0173 0.0000 | 0.33 | 2.810 | 23 |
| 8 | Br 5 | −0.0100 0.0173 −0.0000 | 0.55 | 2.817 | 23 |
| 9 | Br 5 | −0.0094 −0.0000 −0.0177 | 1.20 | 8.168 | 23 |
| 10 | Br 7 | −0.0100 −0.0173 0.0000 | 0.88 | 2.818 | 23 |
| 11 | Br 7 | −0.0100 0.0173 −0.0000 | 0.68 | 2.810 | 23 |
| 12 | Br 7 | −0.0094 −0.0000 −0.0177 | 2.33 | 8.732 | 23 |
| 13 | Br 9 | −0.0100 −0.0173 0.0000 | 0.73 | 2.923 | 23 |
| 14 | Br 9 | −0.0100 0.0173 −0.0000 | 0.57 | 2.898 | 23 |
| 15 | Br 9 | −0.0094 −0.0000 −0.0177 | 0.29 | 1.732 | 23 |
| 16 | Br 11 | −0.0100 −0.0173 0.0000 | 0.57 | 2.899 | 23 |
| 17 | Br 11 | −0.0100 0.0173 −0.0000 | 0.65 | 2.884 | 23 |
| 18 | Br 11 | −0.0094 −0.0000 −0.0177 | 0.45 | 1.694 | 23 |
| 19 | Br 13 | −0.0100 −0.0173 0.0000 | 0.64 | 2.904 | 23 |
| 20 | Br 13 | −0.0100 0.0173 −0.0000 | 0.74 | 2.888 | 23 |
| 21 | Br 13 | −0.0094 −0.0000 −0.0177 | 2.31 | 9.171 | 23 |
| 22 | Br 15 | −0.0100 −0.0173 0.0000 | 0.45 | 2.906 | 23 |
| 23 | Br 15 | −0.0100 0.0173 −0.0000 | 0.38 | 2.887 | 23 |
| 24 | Br 15 | −0.0094 −0.0000 −0.0177 | 1.08 | 8.582 | 23 |
| 25 | Br 17 | −0.0100 −0.0173 0.0000 | 0.59 | 2.890 | 23 |
| 26 | Br 17 | −0.0100 0.0173 −0.0000 | 1.80 | 7.573 | 23 |
| 27 | Br 17 | −0.0094 −0.0000 −0.0177 | 1.94 | 5.772 | 23 |
| 28 | Br 19 | −0.0100 −0.0173 0.0000 | 0.48 | 2.881 | 23 |
| 29 | Br 19 | −0.0100 0.0173 −0.0000 | 1.32 | 7.100 | 23 |
| 30 | Br 19 | −0.0094 −0.0000 −0.0177 | 0.58 | 5.547 | 23 |
| 31 | Br 21 | −0.0100 −0.0173 0.0000 | 1.71 | 7.540 | 23 |
| 32 | Br 21 | −0.0100 0.0173 −0.0000 | 0.63 | 2.881 | 23 |
| 33 | Br 21 | −0.0094 −0.0000 −0.0177 | 0.12 | 2.321 | 23 |
| 34 | Br 23 | −0.0100 −0.0173 0.0000 | 1.25 | 7.077 | 23 |
| 35 | Br 23 | −0.0100 0.0173 −0.0000 | 0.52 | 2.863 | 23 |
| 36 | Br 23 | −0.0094 −0.0000 −0.0177 | 0.61 | 5.554 | 23 |
| 37 | Br 25 | −0.0100 −0.0173 0.0000 | 1.02 | 7.164 | 23 |
| 38 | Br 25 | −0.0100 0.0173 −0.0000 | 0.62 | 2.894 | 23 |
| 39 | Br 25 | −0.0094 −0.0000 −0.0177 | 0.72 | 2.309 | 23 |
| 40 | Br 27 | −0.0100 −0.0173 0.0000 | 1.79 | 7.474 | 23 |
| 41 | Br 27 | −0.0100 0.0173 −0.0000 | 0.56 | 2.861 | 23 |
| 42 | Br 27 | −0.0094 −0.0000 −0.0177 | 1.77 | 5.798 | 23 |
| 43 | Br 29 | −0.0100 −0.0173 0.0000 | 0.73 | 2.881 | 23 |
| 44 | Br 29 | −0.0100 0.0173 −0.0000 | 0.92 | 7.176 | 23 |
| 45 | Br 29 | −0.0094 −0.0000 −0.0177 | 0.85 | 2.275 | 23 |
| 46 | Br 31 | −0.0100 −0.0173 0.0000 | 0.57 | 2.886 | 23 |
| 47 | Br 31 | −0.0100 0.0173 −0.0000 | 1.76 | 7.534 | 23 |
| 48 | Br 31 | −0.0094 −0.0000 −0.0177 | 0.08 | 2.295 | 23 |
| 49 | Br 33 | −0.0100 −0.0173 0.0000 | 1.13 | 7.126 | 23 |
| 50 | Br 33 | −0.0100 0.0173 −0.0000 | 0.45 | 2.797 | 23 |
| 51 | Br 33 | −0.0094 −0.0000 −0.0177 | 0.81 | 5.585 | 23 |
| 52 | Br 35 | −0.0100 −0.0173 0.0000 | 1.60 | 7.491 | 23 |
| 53 | Br 35 | −0.0100 0.0173 −0.0000 | 0.78 | 2.792 | 23 |
| 54 | Br 35 | −0.0094 −0.0000 −0.0177 | 1.38 | 5.766 | 23 |
| 55 | Br 37 | −0.0100 −0.0173 0.0000 | 0.44 | 2.802 | 23 |
| 56 | Br 37 | −0.0100 0.0173 −0.0000 | 1.26 | 7.172 | 23 |
| 57 | Br 37 | −0.0094 −0.0000 −0.0177 | 0.69 | 2.149 | 23 |
| 58 | Br 39 | −0.0100 −0.0173 0.0000 | 0.65 | 2.780 | 23 |
| 59 | Br 39 | −0.0100 0.0173 −0.0000 | 1.68 | 7.503 | 23 |
| 60 | Br 39 | −0.0094 −0.0000 −0.0177 | 1.49 | 5.760 | 23 |
| 61 | Br 41 | −0.0100 −0.0173 0.0000 | 0.56 | 2.806 | 23 |
| 62 | Br 41 | −0.0100 0.0173 −0.0000 | 1.90 | 7.562 | 23 |
| 63 | Br 41 | −0.0094 −0.0000 −0.0177 | 0.11 | 2.173 | 23 |
| 64 | Br 43 | −0.0100 −0.0173 0.0000 | 0.59 | 2.797 | 23 |
| 65 | Br 43 | −0.0100 0.0173 −0.0000 | 1.03 | 7.171 | 23 |
| 66 | Br 43 | −0.0094 −0.0000 −0.0177 | 0.63 | 5.548 | 23 |
| 67 | Br 45 | −0.0100 −0.0173 0.0000 | 1.92 | 7.502 | 23 |
| 68 | Br 45 | −0.0100 0.0173 −0.0000 | 0.59 | 2.770 | 23 |
| 69 | Br 45 | −0.0094 −0.0000 −0.0177 | 0.27 | 2.183 | 23 |
| 70 | Br 47 | −0.0100 −0.0173 0.0000 | 1.19 | 7.101 | 23 |
| 71 | Br 47 | −0.0100 0.0173 −0.0000 | 0.44 | 2.778 | 23 |
| 72 | Br 47 | −0.0094 −0.0000 −0.0177 | 0.54 | 2.145 | 23 |
| 73 | Np 49 | −0.0100 −0.0173 0.0000 | 4.50 | 21.570 | 23 |
| 74 | Np 49 | −0.0100 0.0173 −0.0000 | 4.37 | 21.628 | 23 |
| 75 | Np 49 | −0.0094 −0.0000 −0.0177 | 4.53 | 21.637 | 23 |
| 76 | Np 51 | −0.0100 −0.0173 0.0000 | 4.09 | 21.533 | 23 |
| 77 | Np 51 | −0.0100 0.0173 −0.0000 | 4.18 | 21.561 | 23 |
| 78 | Np 51 | −0.0094 −0.0000 −0.0177 | 3.97 | 21.549 | 23 |
| 79 | Np 53 | −0.0100 −0.0173 0.0000 | 4.37 | 21.593 | 23 |
| 80 | Np 53 | −0.0100 0.0173 −0.0000 | 4.56 | 21.604 | 23 |
| 81 | Np 53 | −0.0094 −0.0000 −0.0177 | 4.89 | 21.817 | 23 |
| 82 | Np 55 | −0.0100 −0.0173 0.0000 | 4.26 | 21.659 | 23 |
| 83 | Np 55 | −0.0100 0.0173 −0.0000 | 4.14 | 21.687 | 23 |
| 84 | Np 55 | −0.0094 −0.0000 −0.0177 | 3.92 | 21.898 | 23 |
| 85 | Br 1 | 0.0100 0.0173 −0.0000 | 0.60 | 2.823 | 23 |
| 86 | Br 1 | 0.0100 −0.0173 0.0000 | 0.70 | 2.787 | 23 |
| 87 | Br 1 | 0.0094 0.0000 0.0177 | 0.07 | 1.614 | 23 |
| 88 | Br 3 | 0.0100 0.0173 −0.0000 | 0.60 | 2.800 | 23 |
| 89 | Br 3 | 0.0100 −0.0173 0.0000 | 0.49 | 2.791 | 23 |
| 90 | Br 3 | 0.0094 0.0000 0.0177 | 0.50 | 1.595 | 23 |
| 91 | Br 5 | 0.0100 0.0173 −0.0000 | 0.80 | 2.799 | 23 |
| 92 | Br 5 | 0.0100 −0.0173 0.0000 | 0.58 | 2.806 | 23 |
| 93 | Br 5 | 0.0094 0.0000 0.0177 | 2.18 | 8.711 | 23 |
| 94 | Br 7 | 0.0100 0.0173 −0.0000 | 0.25 | 2.820 | 23 |
| 95 | Br 7 | 0.0100 −0.0173 0.0000 | 0.44 | 2.815 | 23 |
| 96 | Br 7 | 0.0094 0.0000 0.0177 | 1.06 | 8.185 | 23 |
| 97 | Br 9 | 0.0100 0.0173 −0.0000 | 0.43 | 2.910 | 23 |
| 98 | Br 9 | 0.0100 −0.0173 0.0000 | 0.59 | 2.888 | 23 |
| 99 | Br 9 | 0.0094 0.0000 0.0177 | 0.39 | 1.700 | 23 |
| 100 | Br 11 | 0.0100 0.0173 −0.0000 | 0.59 | 2.917 | 23 |
| 101 | Br 11 | 0.0100 −0.0173 0.0000 | 0.50 | 2.902 | 23 |
| 102 | Br 11 | 0.0094 0.0000 0.0177 | 0.23 | 1.718 | 23 |
| 103 | Br 13 | 0.0100 0.0173 −0.0000 | 0.52 | 2.897 | 23 |
| 104 | Br 13 | 0.0100 −0.0173 0.0000 | 0.41 | 2.884 | 23 |
| 105 | Br 13 | 0.0094 0.0000 0.0177 | 1.24 | 8.575 | 23 |
| 106 | Br 15 | 0.0100 0.0173 −0.0000 | 0.71 | 2.915 | 23 |
| 107 | Br 15 | 0.0100 −0.0173 0.0000 | 0.77 | 2.892 | 23 |
| 108 | Br 15 | 0.0094 0.0000 0.0177 | 2.48 | 9.183 | 23 |
| 109 | Br 17 | 0.0100 0.0173 −0.0000 | 0.57 | 2.893 | 23 |
| 110 | Br 17 | 0.0100 −0.0173 0.0000 | 1.15 | 7.150 | 23 |
| 111 | Br 17 | 0.0094 0.0000 0.0177 | 0.32 | 5.550 | 23 |
| 112 | Br 19 | 0.0100 0.0173 −0.0000 | 0.67 | 2.874 | 23 |
| 113 | Br 19 | 0.0100 −0.0173 0.0000 | 1.61 | 7.519 | 23 |
| 114 | Br 19 | 0.0094 0.0000 0.0177 | 1.68 | 5.770 | 23 |
| 115 | Br 21 | 0.0100 0.0173 −0.0000 | 1.23 | 7.143 | 23 |
| 116 | Br 21 | 0.0100 −0.0173 0.0000 | 0.52 | 2.884 | 23 |
| 117 | Br 21 | 0.0094 0.0000 0.0177 | 0.81 | 2.290 | 23 |
| 118 | Br 23 | 0.0100 0.0173 −0.0000 | 1.66 | 7.476 | 23 |
| 119 | Br 23 | 0.0100 −0.0173 0.0000 | 0.62 | 2.864 | 23 |
| 120 | Br 23 | 0.0094 0.0000 0.0177 | 1.65 | 5.779 | 23 |
| 121 | Br 25 | 0.0100 0.0173 −0.0000 | 1.92 | 7.554 | 23 |
| 122 | Br 25 | 0.0100 −0.0173 0.0000 | 0.54 | 2.890 | 23 |
| 123 | Br 25 | 0.0094 0.0000 0.0177 | 0.21 | 2.334 | 23 |
| 124 | Br 27 | 0.0100 0.0173 −0.0000 | 1.13 | 7.093 | 23 |
| 125 | Br 27 | 0.0100 −0.0173 0.0000 | 0.59 | 2.849 | 23 |
| 126 | Br 27 | 0.0094 0.0000 0.0177 | 0.51 | 5.595 | 23 |
| 127 | Br 29 | 0.0100 0.0173 −0.0000 | 0.43 | 2.891 | 23 |
| 128 | Br 29 | 0.0100 −0.0173 0.0000 | 2.02 | 7.563 | 23 |
| 129 | Br 29 | 0.0094 0.0000 0.0177 | 0.06 | 2.305 | 23 |
| 130 | Br 31 | 0.0100 0.0173 −0.0000 | 0.58 | 2.874 | 23 |
| 131 | Br 31 | 0.0100 −0.0173 0.0000 | 1.17 | 7.147 | 23 |
| 132 | Br 31 | 0.0094 0.0000 0.0177 | 0.83 | 2.264 | 23 |
| 133 | Br 33 | 0.0100 0.0173 −0.0000 | 1.79 | 7.485 | 23 |
| 134 | Br 33 | 0.0100 −0.0173 0.0000 | 0.66 | 2.788 | 23 |
| 135 | Br 33 | 0.0094 0.0000 0.0177 | 1.46 | 5.801 | 23 |
| 136 | Br 35 | 0.0100 0.0173 −0.0000 | 1.32 | 7.119 | 23 |
| 137 | Br 35 | 0.0100 −0.0173 0.0000 | 0.33 | 2.804 | 23 |
| 138 | Br 35 | 0.0094 0.0000 0.0177 | 0.88 | 5.542 | 23 |
| 139 | Br 37 | 0.0100 0.0173 −0.0000 | 0.68 | 2.805 | 23 |
| 140 | Br 37 | 0.0100 −0.0173 0.0000 | 1.68 | 7.537 | 23 |
| 141 | Br 37 | 0.0094 0.0000 0.0177 | 0.18 | 2.179 | 23 |
| 142 | Br 39 | 0.0100 0.0173 −0.0000 | 0.46 | 2.786 | 23 |
| 143 | Br 39 | 0.0100 −0.0173 0.0000 | 1.25 | 7.123 | 23 |
| 144 | Br 39 | 0.0094 0.0000 0.0177 | 0.77 | 5.537 | 23 |
| 145 | Br 41 | 0.0100 0.0173 −0.0000 | 0.56 | 2.805 | 23 |
| 146 | Br 41 | 0.0100 −0.0173 0.0000 | 1.05 | 7.190 | 23 |
| 147 | Br 41 | 0.0094 0.0000 0.0177 | 0.76 | 2.150 | 23 |
| 148 | Br 43 | 0.0100 0.0173 −0.0000 | 0.53 | 2.796 | 23 |
| 149 | Br 43 | 0.0100 −0.0173 0.0000 | 1.91 | 7.533 | 23 |
| 150 | Br 43 | 0.0094 0.0000 0.0177 | 1.63 | 5.749 | 23 |
| 151 | Br 45 | 0.0100 0.0173 −0.0000 | 1.00 | 7.120 | 23 |
| 152 | Br 45 | 0.0100 −0.0173 0.0000 | 0.52 | 2.790 | 23 |
| 153 | Br 45 | 0.0094 0.0000 0.0177 | 0.60 | 2.156 | 23 |
| 154 | Br 47 | 0.0100 0.0173 −0.0000 | 1.72 | 7.475 | 23 |
| 155 | Br 47 | 0.0100 −0.0173 0.0000 | 0.67 | 2.767 | 23 |
| 156 | Br 47 | 0.0094 0.0000 0.0177 | 0.33 | 2.180 | 23 |
| 157 | Np 49 | 0.0100 0.0173 −0.0000 | 4.13 | 21.584 | 23 |
| 158 | Np 49 | 0.0100 −0.0173 0.0000 | 4.28 | 21.639 | 23 |
| 159 | Np 49 | 0.0094 0.0000 0.0177 | 4.12 | 21.623 | 23 |
| 160 | Np 51 | 0.0100 0.0173 −0.0000 | 4.52 | 21.519 | 23 |
| 161 | Np 51 | 0.0100 −0.0173 0.0000 | 4.44 | 21.554 | 23 |
| 162 | Np 51 | 0.0094 0.0000 0.0177 | 4.65 | 21.563 | 23 |
| 163 | Np 53 | 0.0100 0.0173 −0.0000 | 4.27 | 21.606 | 23 |
| 164 | Np 53 | 0.0100 −0.0173 0.0000 | 4.09 | 21.621 | 23 |
| 165 | Np 53 | 0.0094 0.0000 0.0177 | 3.84 | 21.843 | 23 |
| 166 | Np 55 | 0.0100 0.0173 −0.0000 | 4.40 | 21.647 | 23 |
| 167 | Np 55 | 0.0100 −0.0173 0.0000 | 4.54 | 21.672 | 23 |
| 168 | Np 55 | 0.0094 0.0000 0.0177 | 4.84 | 21.874 | 23 |

## The run that the report quotes

```
DAV:  17    -0.135339247423E+04   -0.17767E-03   -0.24255E-04  1760   0.613E-02    0.992E-02
DAV:  18    -0.135339260231E+04   -0.12808E-03   -0.34230E-04  1592   0.495E-02    0.399E-02
DAV:  19    -0.135339264646E+04   -0.44148E-04   -0.84889E-05  1608   0.309E-02    0.300E-02
DAV:  20    -0.135339264944E+04   -0.29850E-05   -0.18443E-05  1456   0.184E-02    0.109E-02
DAV:  21    -0.135339265608E+04   -0.66412E-05   -0.37595E-06   872   0.801E-03    0.871E-03
DAV:  22    -0.135339266002E+04   -0.39418E-05   -0.32278E-06   768   0.651E-03    0.567E-03
DAV:  23    -0.135339265998E+04    0.44885E-07   -0.35175E-06   768   0.571E-03
   1 F= -.13533927E+04 E0= -.13533927E+04  d E =-.117214E-13  mag=     8.0002
```

```
  FREE ENERGIE OF THE ION-ELECTRON SYSTEM (eV)
  ---------------------------------------------------
  free  energy   TOTEN  =     -1353.39265998 eV

  energy  without entropy=    -1353.39265998  energy(sigma->0) =    -1353.39265998
 POSITION                                       TOTAL-FORCE (eV/Angst)
 -----------------------------------------------------------------------------------
     -8.10749     -2.86343     -6.23606        -0.011163      0.003081      0.019915
    -14.72522     -2.85410     -6.23121        -0.011258      0.003082      0.019766
     -5.12334      2.85931     -6.22499         0.001680     -0.003135     -0.010773
    -11.74107      2.86865     -6.22013         0.001704     -0.003108     -0.010790
     -4.79597      2.86848     -0.00512        -0.013398     -0.006648     -0.019225
    -11.41370      2.87782     -0.00026        -0.013418     -0.006108     -0.019248
     -8.44037     -2.86641    -12.45365         0.022938      0.005671      0.022480
    -15.05811     -2.85707    -12.44880        -0.097934      0.005636     -0.074328
    -10.52206     -2.85371     -9.32375         0.006839      0.004547     -0.006235
    -10.50876      8.56632     -9.33314         0.005306      0.004531     -0.007697
     -9.34305     -8.55704     -3.12455         0.002532     -0.002545      0.005181
     -9.32975      2.86299     -3.13394         0.002562     -0.002647      0.005156
    -13.82428      2.86761     -9.37704         0.012599     -0.002898      0.022635
     -7.20655      2.85827     -9.38189         0.012606     -0.002950      0.022647
    -12.64878     -2.84951     -3.06827        -0.152233      0.001716     -0.136549
     -6.03105     -2.85885     -3.07312        -0.016592      0.001858     -0.028815
    -11.52919     -4.71127     -6.31420         0.016477     -0.010964      0.038177
    -11.51589      6.70876     -6.32359         0.015905     -0.009547      0.037739
     -8.33332     -6.70400     -6.13829        -0.010387      0.000583     -0.025192
     -8.32002      4.71603     -6.14768        -0.010495      0.000493     -0.024884
    -14.82674      4.71644    -12.39160         0.013747      0.004860     -0.026914
    -14.84004     -6.70359    -12.38220         0.012641      0.005515     -0.026264
    -14.93921      1.01383     -6.14099        -0.011297     -0.003597     -0.022723
     -8.32148      1.00449     -6.14584        -0.011166     -0.003648     -0.023008
     -5.00980      6.71462     -0.06679        -0.006772      0.021442     -0.018573
     -5.02310     -4.70540     -0.05739        -0.018055     -0.011875      0.023758
    -11.52684     -1.00001     -6.30740         0.015698      0.011942      0.028701
     -4.90911     -1.00934     -6.31225         0.015114      0.010477      0.028276
    -11.63716     -0.98642     -0.06428        -0.006204     -0.015068     -0.010798
     -5.01943     -0.99576     -0.06913        -0.017280      0.018253      0.031154
    -14.83374      1.00302    -12.38211         0.012247     -0.008825     -0.027613
     -8.21601      0.99368    -12.38696         0.013349     -0.008237     -0.028282
    -13.69835      6.72667     -9.29682        -0.020876     -0.006345     -0.006883
    -13.71165     -4.69336     -9.28743        -0.019820     -0.003801     -0.005477
     -6.13967      4.70667     -3.17210         0.017506     -0.002803      0.006599
     -6.15298     -6.71336     -3.16271         0.016898     -0.002527      0.005241
    -10.40645     -6.71283     -9.41780        -0.015919      0.002969      0.023375
    -10.39315      4.70720     -9.42719        -0.015614      0.002697      0.022919
     -6.13898      1.01516     -3.17304         0.014114     -0.003521      0.012563
    -12.75671      1.02450     -3.16818         0.014713     -0.003294      0.013912
     -9.46127     -4.69645     -3.02574         0.032713     -0.047100     -0.073100
     -9.44797      6.72357     -3.03513         0.021610     -0.013971     -0.031063
     -7.09322     -1.01526     -9.28370        -0.019312      0.013167     -0.017494
    -13.71095     -1.00592     -9.27885        -0.018248      0.010637     -0.016087
     -9.45778     -1.00869     -3.03772         0.036512      0.047144     -0.066322
     -2.84005     -1.01803     -3.04258         0.025252      0.014064     -0.023894
    -17.01622      1.02716     -9.41041        -0.018187     -0.004418      0.016068
    -10.39849      1.01782     -9.41526        -0.018490     -0.004698      0.016512
    -12.62347     -2.85283     -7.78527         0.008402      0.003969     -0.003472
     -6.00574     -2.86217     -7.79012         0.015321      0.003982      0.000265
    -13.84344      2.87008     -4.66558        -0.018182     -0.001476     -0.013100
     -7.22571      2.86074     -4.67043        -0.018192     -0.003652     -0.013122
    -15.92635      2.86583    -10.91439         0.014753     -0.006822      0.019842
     -9.30861      2.85649    -10.91924         0.014726     -0.003843      0.019798
    -10.55486     -2.84705     -1.55116         0.192915      0.003993      0.367351
     -3.92775     -2.85637     -1.53835        -0.018887      0.003761     -0.012102
 -----------------------------------------------------------------------------------
    total drift:                               -0.000485      0.000193      0.000291
```

## Frequencies at the wave vectors that the supercell holds, in THz

(0.500, 0.500, 0.500): 0.77 0.77 0.77 0.77 0.87 0.87 0.88 0.88 0.98 0.99 0.99 0.99 1.05 1.05 1.06 1.07 1.16 1.16 1.16 1.17 1.27 1.27 1.27 1.27 2.04 2.04 2.04 2.04 2.09 2.09 2.09 2.10 2.14 2.14 2.14 2.14 2.45 2.45 2.45 2.46 2.57 2.57 2.57 2.57 2.59 2.59 2.60 2.60 2.66 2.67 2.67 2.67 2.73 2.73 2.74 2.74 2.79 2.79 2.80 2.80 5.45 5.46 5.46 5.47 5.55 5.55 5.56 5.57 6.11 6.12 6.12 6.12 6.90 6.91 6.91 6.92 6.96 6.97 6.98 6.98 7.15 7.16 7.16 7.17

Further known sources of error: the phonons' missing dipole–dipole term.
